# The study of self-trapping for S1: CaAlSClO

Its other runs
| Program | Run | Functional | Cutoff or basis | Atoms | k-mesh | Energy (eV) | Levels round the gap (eV) |
| --- | --- | --- | --- | --- | --- | --- | --- |
| VASP | supercell | pbesol | 300 eV | 60 | one point | −351.27104 | 1.118 1.127 5.407 5.754 |
| VASP | supercell | r2scan+rvv10 | 420 eV | 60 | one point | −548.25955 | 0.767 0.777 5.649 5.895 |
| VASP | supercell distorted for a carrier | pbesol | 300 eV | 60 | one point | −350.68811 | 1.757 2.199 5.380 5.637 |
| VASP | supercell distorted for a carrier | pbesol | 300 eV | 60 | one point | −350.66552 | 1.768 2.218 5.382 5.636 |
| VASP | supercell distorted for a carrier | pbesol | 300 eV | 60 | one point | −350.68629 | 1.762 2.200 5.383 5.637 |
| VASP | supercell distorted for a carrier | pbesol | 300 eV | 60 | one point | −350.67811 | 1.760 2.206 5.381 5.640 |
| VASP | supercell distorted for a carrier | pbesol | 300 eV | 60 | one point | −350.68776 | 1.752 2.200 5.377 5.639 |
| VASP | supercell distorted for a carrier | pbesol | 300 eV | 60 | one point | −350.63381 | 1.803 2.250 5.374 5.633 |
| VASP | supercell distorted for a carrier | pbesol | 300 eV | 60 | one point | −350.66067 | 1.778 2.223 5.376 5.625 |
| VASP | supercell distorted for a carrier | r2scan+rvv10 | 420 eV | 60 | one point | −547.66709 | 1.426 1.885 5.624 5.792 |
| VASP | supercell | pbesol | 300 eV | 60 | one point | −351.26967 | 1.110 1.137 5.402 5.750 |
| VASP | supercell distorted for a carrier | pbesol | 300 eV | 60 | one point | −350.96569 | 1.593 1.637 5.393 5.631 |
| VASP | supercell distorted for a carrier | pbesol | 300 eV | 60 | one point | −351.02142 | 1.538 1.589 5.397 5.647 |
| VASP | supercell distorted for a carrier | r2scan+rvv10 | 420 eV | 60 | one point | −547.98729 | 1.226 1.277 5.638 5.799 |
